# A search for the whole electrode reaction for S1: CaNi5Sn3

Its self-consistent runs, the preliminary ones and those for corrections included. Energies and band edges depend on the cutoff and k-points, and different programs and functionals share no zero
| Program | Functional | Cutoff (eV) | Cell | Å³/atom | k-points | Energy (eV) | Pressure (GPa) | Largest force (eV/Å) |
| --- | --- | --- | --- | --- | --- | --- | --- | --- |
| VASP | r2scan+rvv10 (spin) | 500 | Ca2Sn2 | 30.425 | 16 | −75.04416 |  | 0.0323 |
| VASP | r2scan+rvv10 | 600 | Ca2Sn2 | 29.888 | 18 | −75.06948 | −0.022 | 0.0124 |
| VASP | r2scan+rvv10 | 600 | Ca2Sn2 | 29.888 | 161 | −75.07661 | 0.008 | 0.0119 |
| VASP | r2scan+rvv10 (spin) | 500 | Ni12Sn8 | 14.870 | 10 | −347.39675 |  | 0.0632 |
| VASP | r2scan+rvv10 (spin) | 600 | Ni12Sn8 | 14.697 | 10 | −347.74503 | −0.058 | 0.0074 |
| VASP | r2scan+rvv10 | 500 | Ni12Sn8 | 14.697 | 24 | −347.37203 |  | 0.0500 |
| VASP | r2scan+rvv10 (spin) | 500 | Ni12Sn8 | 14.697 | 24 | −347.37202 |  | 0.0490 |
| VASP | r2scan+rvv10 (spin) | 500 | Ni12Sn8 | 14.697 | 24 | −347.37202 |  | 0.0489 |
| VASP | r2scan+rvv10 (spin) | 600 | Ni12Sn8 | 14.697 | 40 | −347.75356 | −0.021 | 0.0400 |
| VASP | r2scan+rvv10 (spin) | 600 | Ni12Sn8 | 14.697 | 40 | −347.75356 | −0.040 | 0.0398 |
| VASP | r2scan+rvv10 (spin) | 500 | Ca2Ni8Sn4 | 16.272 | 6 | −223.82450 |  | 0.0944 |
| VASP | r2scan+rvv10 | 600 | Ca2Ni8Sn4 | 16.051 | 9 | −224.19470 | 0.091 | 0.0124 |
| VASP | r2scan+rvv10 (spin) | 500 | Ca2Ni8Sn4 | 16.051 | 18 | −223.87950 |  | 0.0560 |
| VASP | r2scan+rvv10 | 500 | Ca2Ni8Sn4 | 16.051 | 18 | −223.87949 |  | 0.0526 |
| VASP | r2scan+rvv10 | 600 | Ca2Ni8Sn4 | 16.051 | 30 | −224.16965 | 0.117 | 0.0433 |
| VASP | r2scan+rvv10 (spin) | 500 | Li30Sn8 | 18.597 | 3 | −331.44023 |  | 0.0499 |
| VASP | r2scan+rvv10 | 600 | Li30Sn8 | 18.611 | 4 | −331.71200 | 0.066 | 0.0054 |
| VASP | r2scan+rvv10 | 600 | Li30Sn8 | 18.611 | 8 | −331.67469 | −0.024 | 0.0121 |
| VASP | r2scan+rvv10 (spin) | 500 | Li2Ca1Sn1 | 20.590 | 8 | −46.41269 |  | 0.0000 |
| VASP | r2scan+rvv10 | 600 | Li2Ca1Sn1 | 20.455 | 10 | −46.47285 | −0.001 | 0.0000 |
| VASP | r2scan+rvv10 | 600 | Li2Ca1Sn1 | 20.455 | 56 | −46.49076 | −0.011 | 0.0000 |
| VASP | r2scan+rvv10 (spin) | 500 | Li4Sn1 | 17.809 | 13 | −42.44483 |  | 0.0287 |
| VASP | r2scan+rvv10 (spin) | 600 | Li4Sn1 | 17.816 | 16 | −42.48800 | −0.004 | 0.0105 |
| VASP | r2scan+rvv10 | 500 | Li4Sn1 | 17.816 | 40 | −42.46707 |  | 0.0624 |
| VASP | r2scan+rvv10 (spin) | 500 | Li4Sn1 | 17.816 | 40 | −42.46707 |  | 0.0625 |
| VASP | r2scan+rvv10 (spin) | 600 | Li4Sn1 | 17.816 | 72 | −42.46814 | −0.114 | 0.0511 |
| VASP | r2scan+rvv10 (spin) | 500 | Ca1Li1Ni4 | 13.495 | 8 | −65.46095 |  | 0.0521 |
| VASP | r2scan+rvv10 (spin) | 600 | Ca1Li1Ni4 | 13.383 | 10 | −65.58223 | 0.038 | 0.0028 |
| VASP | r2scan+rvv10 | 500 | Ca1Li1Ni4 | 13.383 | 20 | −65.49215 |  | 0.0121 |
| VASP | r2scan+rvv10 (spin) | 500 | Ca1Li1Ni4 | 13.383 | 20 | −65.51120 |  | 0.0004 |
| VASP | r2scan+rvv10 (spin) | 500 | Ca1Li1Ni4 | 13.383 | 40 | −65.49209 |  | 0.0132 |
| VASP | r2scan+rvv10 (spin) | 500 | Ca2Li2Ni8 | 13.383 | 32 | −130.99001 |  | 0.0113 |
| VASP | r2scan+rvv10 (spin) | 500 | Ca1Li1Ni4 | 13.383 | 22 | −65.50599 |  | 0.0061 |
| VASP | r2scan+rvv10 (spin) | 500 | Ca2Li2Ni8 | 13.383 | 32 | −130.99001 |  | 0.0120 |
| VASP | r2scan+rvv10 (spin) | 600 | Ca1Li1Ni4 | 13.383 | 29 | −65.62491 | −0.108 | 0.0015 |
| VASP | r2scan+rvv10 (spin) | 500 | Ni1 | 10.504 | 22 | −12.35566 |  | 0.0000 |
| VASP | r2scan+rvv10 (spin) | 600 | Ni1 | 10.388 | 72 | −12.38653 | 0.023 | 0.0000 |
| VASP | r2scan+rvv10 | 500 | Ni1 | 10.388 | 120 | −12.23446 |  | 0.0000 |
| VASP | r2scan+rvv10 (spin) | 500 | Ni1 | 10.388 | 120 | −12.35706 |  | 0.0000 |
| VASP | r2scan+rvv10 (spin) | 500 | Ni2 | 10.388 | 213 | −24.52268 |  | 0.0000 |
| VASP | r2scan+rvv10 (spin) | 500 | Ni1 | 10.388 | 145 | −12.35584 |  | 0.0000 |
| VASP | r2scan+rvv10 (spin) | 500 | Ni2 | 10.388 | 205 | −24.47784 |  | 0.0000 |
| VASP | r2scan+rvv10 (spin) | 500 | Ni4 | 10.388 | 105 | −48.94156 |  | 0.0000 |
| VASP | r2scan+rvv10 (spin) | 500 | Ni4 | 10.388 | 115 | −49.05571 |  | 0.3977 |
| VASP | r2scan+rvv10 (spin) | 600 | Ni1 | 10.388 | 328 | −12.38005 | 0.094 | 0.0000 |
| VASP | r2scan+rvv10 (spin) | 500 | Li14Sn4 | 17.565 | 8 | −161.37037 |  | 0.0787 |
| VASP | r2scan+rvv10 | 600 | Li14Sn4 | 17.580 | 11 | −161.52175 | 0.009 | 0.0247 |
| VASP | r2scan+rvv10 | 600 | Li14Sn4 | 17.580 | 33 | −161.52745 | −0.129 | 0.0590 |
